# Powder patterns and thermal motion: Mg3TeI10, polymorph S9

DFT here is VASP in r²SCAN+rVV10.

The nominal charges in Mg3TeI10 are Mg +2, Te +4 and I -1.

Conventional cell of polymorph S9 at 300 K, from DFT's static cell and the learned potential's expansion by zero-point and thermal motion together
| Space group | a (Å) | b | c | α (°) | β | γ |
| --- | --- | --- | --- | --- | --- | --- |
| P-1 | 7.277 | 11.126 | 14.747 | 102.6 | 99.4 | 109.1 |

Its highest X-ray peaks from 2θ = 3.1° to 70°, simulated for a wavelength of 1.5406 Å and lines 0.12° wide, each given by the reflection that adds the most at its top, and how far the learned potential's own cell would shift that
| h k l | d (Å) | 2θ (°) | Peak's height (highest = 100) | Shift in 2θ (°) |
| --- | --- | --- | --- | --- |
| 0 0 4 | 3.481 | 25.57 | 34 | 0.31 |
| 2 −1 1 | 3.339 | 26.68 | 100 | 0.22 |
| 1 2 1 | 3.109 | 28.69 | 55 | 0.26 |
| 1 2 2 | 2.745 | 32.59 | 22 | 0.30 |
| 3 1 −2 | 2.102 | 43.00 | 39 | 0.39 |
| 0 5 2 | 1.799 | 50.71 | 18 | 0.49 |

Mean square displacements in S9 at 300 K, in the learned potential (Å²)
| Mg | Te | I |
| --- | --- | --- |
| 0.0223 | 0.0197 | 0.0224 |

Limits and warnings
Texture, absorption, anomalous scattering and diffuse scattering are left out.
With the force constants interpolated between the supercell's own wave vectors, S9 has imaginary modes down to 0.19i THz, which are left out of any sum that meets them. At q = (0, 0, 1/2) in the conventional cell's reciprocal axes, interpolation gives 0.19i THz, and a supercell that holds that wave vector gives 0.33 THz. So that mode is an artefact of the interpolation.
In S9 42% of the rms force at 600 K isn't harmonic, so its values at that temperature and above are rough.
No separate long-range electric term is added to the phonons, so the splitting of longitudinal from transverse optical modes is missing at Γ and rough near it.
